# Thermodynamic integration for F1-1: Na5Zn3CuSi3Se3Cl18

Its self-consistent runs, the preliminary ones and those for corrections included. Energies and band edges depend on the cutoff and k-points, and different programs and functionals share no zero
| Program | Functional | Cutoff (eV) | Cell | Å³/atom | k-points | Energy (eV) | Pressure (GPa) | Largest force (eV/Å) |
| --- | --- | --- | --- | --- | --- | --- | --- | --- |
| VASP | r2scan+rvv10 | 600 | Na5Cu1Zn3Si3Se3Cl18 | 25.262 | 10 | −271.89790 | 0.068 | 0.0262 |
| VASP | r2scan+rvv10 | 600 | Na10Cu2Zn6Si6Se6Cl36 | 27.064 | 3 | −533.61909 | −0.080 | 3.1844 |
| VASP | r2scan+rvv10 | 600 | Na10Cu2Zn6Si6Se6Cl36 | 28.932 | 3 | −534.86433 | 0.073 | 4.3534 |
| VASP | r2scan+rvv10 | 600 | Na10Cu2Zn6Si6Se6Cl36 | 30.201 | 2 | −527.70543 | 0.600 | 5.8129 |
| VASP | r2scan+rvv10 | 600 | Na10Cu2Zn6Si6Se6Cl36 | 25.795 | 2 | −541.99710 | 0.264 | 2.4288 |
| VASP | r2scan+rvv10 | 600 | Na10Cu2Zn6Si6Se6Cl36 | 37.097 | 3 | −526.57895 | −0.066 | 5.8533 |
| VASP | r2scan+rvv10 | 600 | Na10Cu2Zn6Si6Se6Cl36 | 30.459 | 3 | −528.83351 | −0.576 | 3.9129 |
| VASP | r2scan+rvv10 | 600 | Na10Cu2Zn6Si6Se6Cl36 | 28.094 | 2 | −536.24659 | −0.642 | 2.7740 |
| VASP | r2scan+rvv10 | 600 | Na10Cu2Zn6Si6Se6Cl36 | 26.538 | 2 | −539.25493 | −0.202 | 2.0034 |
| VASP | r2scan+rvv10 | 600 | Na10Cu2Zn6Si6Se6Cl36 | 30.407 | 3 | −531.14011 | 0.332 | 3.6460 |
| VASP | r2scan+rvv10 | 600 | Na10Cu2Zn6Si6Se6Cl36 | 27.572 | 3 | −539.45852 | −0.488 | 2.6221 |
| VASP | r2scan+rvv10 | 600 | Na10Cu2Zn6Si6Se6Cl36 | 25.443 | 2 | −542.03281 | 0.184 | 1.4348 |
| VASP | r2scan+rvv10 | 600 | Na10Cu2Zn6Si6Se6Cl36 | 25.853 | 2 | −541.10253 | 0.048 | 2.5431 |
| VASP | r2scan+rvv10 | 600 | Na10Cu2Zn6Si6Se6Cl36 | 31.222 | 3 | −523.40201 | −1.273 | 7.4104 |
